# Self-consistent phonons for S1: PoPtO3

Its self-consistent runs, the preliminary ones and those for corrections included. Energies and band edges depend on the cutoff and k-points, and different programs and functionals share no zero. A gap that is reported also takes in k-points off these meshes. More runs aren't shown, and the results use them
| Program | Functional | Cutoff (eV) | Cell | Å³/atom | k-points | Energy (eV) | Band edges on its mesh (eV) | Pressure (GPa) | Largest force (eV/Å) |
| --- | --- | --- | --- | --- | --- | --- | --- | --- | --- |
| Our DFT code | r2scan+rvv10 | 500 | Pt4Po4O12 | 14.373 | 12 | −124547.83575 | 12.5474 13.9265 | −0.483 | 0.0583 |
| Our DFT code | r2scan+rvv10 | 500 | Pt8Po8O24 | 14.608 | 8 | −249089.89299 | 12.2219 13.4020 | −0.552 | 7.2527 |
| Our DFT code | r2scan+rvv10 | 500 | Pt8Po8O24 | 14.608 | 8 | −249091.47753 | 11.9934 13.5614 | −0.078 | 3.1501 |
| Our DFT code | r2scan+rvv10 | 500 | Pt8Po8O24 | 14.608 | 8 | −249090.62068 | 12.1137 13.3848 | −0.519 | 3.6090 |
| Our DFT code | r2scan+rvv10 | 500 | Pt8Po8O24 | 14.608 | 8 | −249091.11451 | 12.0820 13.3940 | −3.304 | 4.4436 |
| Our DFT code | r2scan+rvv10 | 500 | Pt8Po8O24 | 14.608 | 8 | −249090.97576 | 12.1215 13.6516 | 1.583 | 8.7540 |
| Our DFT code | r2scan+rvv10 | 500 | Pt8Po8O24 | 14.608 | 8 | −249090.66750 | 12.1783 13.4831 | −2.087 | 3.4812 |
| Our DFT code | r2scan+rvv10 | 500 | Pt8Po8O24 | 14.608 | 8 | −249090.95114 | 12.1678 13.5077 | 0.508 | 5.1811 |
| Our DFT code | r2scan+rvv10 | 500 | Pt8Po8O24 | 14.608 | 8 | −249090.82358 | 12.1150 13.4213 | 0.028 | 6.0285 |
| Our DFT code | r2scan+rvv10 | 500 | Pt8Po8O24 | 14.608 | 8 | −249090.75604 | 12.0769 13.4221 | −0.506 | 4.7255 |
| Our DFT code | r2scan+rvv10 | 500 | Pt8Po8O24 | 14.608 | 8 | −249091.55173 | 12.0385 13.4475 | −0.473 | 2.8637 |
| Our DFT code | r2scan+rvv10 | 500 | Pt8Po8O24 | 14.608 | 8 | −249091.15848 | 11.9946 13.4277 | −2.107 | 3.0196 |
| Our DFT code | r2scan+rvv10 | 500 | Pt8Po8O24 | 14.608 | 8 | −249092.30333 | 12.0909 13.4855 | −0.523 | 4.6467 |
| Our DFT code | r2scan+rvv10 | 500 | Pt8Po8O24 | 14.608 | 8 | −249091.53170 | 12.0131 13.5087 | −0.709 | 4.1356 |
| Our DFT code | r2scan+rvv10 | 500 | Pt8Po8O24 | 14.608 | 8 | −249090.46150 | 11.9211 13.3161 | −2.584 | 4.0376 |
